# A search under pressure: Mg2SbP3O12

DFT here is VASP in r²SCAN+rVV10.

P1 at 20 GPa, as DFT relaxed it:
P2; a 4.279, b 15.619, c 4.485, α 90.0, β 90.3, γ 90.0
Mg 1c 0.500 0.979 0.000
Mg 1d 0.500 0.738 0.500
Mg 1c 0.500 0.497 0.000
Mg 1d 0.500 0.265 0.500
Sb 1b 0.000 0.919 0.500
Sb 1a 0.000 0.156 0.000
P 1a 0.000 0.817 0.000
P 1b 0.000 0.578 0.500
P 1a 0.000 0.657 0.000
P 1a 0.000 0.336 0.000
P 1b 0.000 0.417 0.500
P 1d 0.500 0.084 0.500
O 2e 0.231 0.894 0.153
O 2e 0.276 0.006 0.655
O 2e 0.226 0.825 0.699
O 2e 0.218 0.649 0.686
O 2e 0.216 0.737 0.135
O 2e 0.217 0.585 0.186
O 2e 0.217 0.409 0.186
O 2e 0.219 0.497 0.629
O 2e 0.216 0.345 0.688
O 2e 0.270 0.074 0.195
O 2e 0.223 0.258 0.143
O 2e 0.717 0.159 0.349
Mg has 6 O at 1.87–2.05 Å; Sb has 6 O at 1.89–1.98 Å; P has 6 O at 1.65–1.70 Å.

VASP's OSZICAR for P1 at 20 GPa, and the stress from its OUTCAR, to which the script adds a correction for the finite basis (the Pulay stress):
       N       E                     dE             d eps       ncg     rms          rms(c)
DAV:   1    -0.339701324231E+03   -0.33970E+03   -0.77129E+00 18192   0.237E+01    0.450E+00
DAV:   2    -0.339382116153E+03    0.31921E+00   -0.14731E+00 18384   0.155E+01    0.209E+00
DAV:   3    -0.339374061466E+03    0.80547E-02   -0.30808E-01 18864   0.415E+00    0.161E+00
DAV:   4    -0.339377335238E+03   -0.32738E-02   -0.35762E-02 18264   0.143E+00    0.119E+00
DAV:   5    -0.339378627440E+03   -0.12922E-02   -0.57744E-03 17816   0.687E-01    0.202E-01
DAV:   6    -0.339377981937E+03    0.64550E-03   -0.29809E-03 18104   0.505E-01    0.587E-02
DAV:   7    -0.339378000990E+03   -0.19053E-04   -0.47284E-04 17992   0.136E-01    0.513E-02
DAV:   8    -0.339378008197E+03   -0.72069E-05   -0.21164E-05  9424   0.680E-02
   1 F= -.33937801E+03 E0= -.33937801E+03  d E =-.588291E-14
  in kB     199.57575   199.68720   199.86652     0.00000     0.00000    -0.02065
  external pressure =      199.71 kB  Pullay stress =        0.00 kB

S6 at 20 GPa, as DFT relaxed it:
C2/c; a 12.958, b 7.313, c 7.880, α 90.0, β 115.7, γ 90.0
Mg 8f 0.577 0.748 0.167
Sb 4c 0.750 0.250 0.500
P 4e 0.000 0.889 0.250
P 8f 0.661 0.883 0.582
O 8f 0.917 0.760 0.087
O 8f 0.573 0.484 0.177
O 8f 0.749 0.733 0.249
O 8f 0.910 0.258 0.076
O 8f 0.740 0.989 0.514
O 8f 0.595 0.991 0.659
Mg has 6 O at 1.93–2.04 Å; Sb has 6 O at 1.92–1.97 Å; P has 4 O at 1.47–1.58 Å.

VASP's OSZICAR for S6 at 20 GPa, and the stress from its OUTCAR, to which the script adds a correction for the finite basis (the Pulay stress):
       N       E                     dE             d eps       ncg     rms          rms(c)
DAV:   1    -0.343943384425E+03   -0.34394E+03   -0.71938E+00  9464   0.198E+01    0.402E+00
DAV:   2    -0.343827034438E+03    0.11635E+00   -0.56728E-01  9632   0.681E+00    0.230E+00
DAV:   3    -0.343825762603E+03    0.12718E-02   -0.15039E-01 10000   0.290E+00    0.133E+00
DAV:   4    -0.343824851638E+03    0.91097E-03   -0.17284E-02  9848   0.121E+00    0.550E-01
DAV:   5    -0.343824821164E+03    0.30474E-04   -0.20311E-03  9816   0.601E-01    0.869E-02
DAV:   6    -0.343824744444E+03    0.76720E-04   -0.27053E-04  9488   0.138E-01    0.101E-01
DAV:   7    -0.343824736095E+03    0.83483E-05   -0.34795E-05  5504   0.362E-02
   1 F= -.34382474E+03 E0= -.34382474E+03  d E =-.269096E-33
  in kB     196.98242   197.34053   197.63632     0.00000     0.00000     0.13152
  external pressure =      197.32 kB  Pullay stress =        0.00 kB

S1 at 20 GPa, as DFT relaxed it:
P-1; a 7.296, b 7.453, c 7.891, α 112.3, β 90.1, γ 119.2
Mg 2i 0.340 0.679 0.661
Mg 1a 0.000 0.000 0.000
Mg 1f 0.500 0.000 0.500
Sb 2i 0.167 0.332 0.828
P 2i 0.777 0.834 0.582
P 2i 0.880 0.499 0.742
P 2i 0.448 0.156 0.914
O 2i 0.823 0.668 0.419
O 2i 0.990 0.001 0.746
O 2i 0.844 0.660 0.920
O 2i 0.675 0.336 0.593
O 2i 0.612 0.690 0.658
O 2i 0.062 0.647 0.682
O 2i 0.755 0.980 0.508
O 2i 0.918 0.357 0.824
O 2i 0.500 0.013 0.756
O 2i 0.653 0.336 0.082
O 2i 0.273 0.025 0.990
O 2i 0.419 0.314 0.847
Mg has 6 O at 1.91–2.07 Å; Sb has 6 O at 1.91–1.97 Å; P has 4 O at 1.47–1.59 Å.

VASP's OSZICAR for S1 at 20 GPa, and the stress from its OUTCAR, to which the script adds a correction for the finite basis (the Pulay stress):
       N       E                     dE             d eps       ncg     rms          rms(c)
DAV:   1    -0.343873773190E+03   -0.34387E+03   -0.71879E+00 14368   0.195E+01    0.407E+00
DAV:   2    -0.343750011350E+03    0.12376E+00   -0.61773E-01 14856   0.729E+00    0.231E+00
DAV:   3    -0.343748152733E+03    0.18586E-02   -0.15230E-01 15376   0.303E+00    0.137E+00
DAV:   4    -0.343747445089E+03    0.70764E-03   -0.16491E-02 14912   0.117E+00    0.591E-01
DAV:   5    -0.343747454750E+03   -0.96615E-05   -0.22406E-03 14912   0.618E-01    0.931E-02
DAV:   6    -0.343747356323E+03    0.98428E-04   -0.32165E-04 14400   0.168E-01    0.104E-01
DAV:   7    -0.343747351869E+03    0.44534E-05   -0.38284E-05  8680   0.373E-02
   1 F= -.34374735E+03 E0= -.34374735E+03  d E =-.112476E-27
  in kB     197.42707   197.05554   197.52638    -0.42106     0.16693     0.13734
  external pressure =      197.34 kB  Pullay stress =        0.00 kB

SbPO5 at 20 GPa, as DFT relaxed it:
P4/n (origin choice 1); a 6.019, b 6.019, c 3.725, α 90.0, β 90.0, γ 90.0
Sb 2c 0.000 0.500 0.234
P 2a 0.000 0.000 0.000
O 8g 0.914 0.187 0.236
O 2c 0.000 0.500 0.731
Sb has 6 O at 1.85–1.95 Å; P has 4 O at 1.52 Å.

VASP's OSZICAR for SbPO5 at 20 GPa, and the stress from its OUTCAR, to which the script adds a correction for the finite basis (the Pulay stress):
       N       E                     dE             d eps       ncg     rms          rms(c)
DAV:   1    -0.152335339005E+03   -0.15234E+03   -0.28091E+00  6232   0.268E+01    0.237E+00
DAV:   2    -0.152325457223E+03    0.98818E-02   -0.26569E-01  6448   0.690E+00    0.161E+00
DAV:   3    -0.152325064738E+03    0.39249E-03   -0.56354E-02  6680   0.404E+00    0.781E-01
DAV:   4    -0.152324225475E+03    0.83926E-03   -0.88636E-03  6392   0.158E+00    0.478E-01
DAV:   5    -0.152324233706E+03   -0.82310E-05   -0.98932E-04  6616   0.833E-01    0.114E-01
DAV:   6    -0.152324195811E+03    0.37895E-04   -0.17188E-04  5992   0.284E-01    0.117E-01
DAV:   7    -0.152324189878E+03    0.59336E-05   -0.12436E-05  3440   0.295E-02    0.891E-02
DAV:   8    -0.152324177188E+03    0.12689E-04   -0.40762E-06  3104   0.674E-02    0.326E-02
DAV:   9    -0.152324172802E+03    0.43858E-05   -0.28193E-06  2912   0.412E-02    0.650E-03
DAV:  10    -0.152324172673E+03    0.12940E-06   -0.18822E-06  2704   0.425E-02
   1 F= -.15232417E+03 E0= -.15232417E+03  d E =-.330826E-38
  in kB     196.34195   196.34195   196.28133    -0.00043     0.00000     0.00000
  external pressure =      196.32 kB  Pullay stress =        0.00 kB

Mg2P2O7 at 20 GPa, as DFT relaxed it:
C2/c; a 7.069, b 6.133, c 9.205, α 90.0, β 94.3, γ 90.0
Mg 8f 0.411 0.148 0.095
P 8f 0.148 0.878 0.864
O 8f 0.674 0.834 0.709
O 4e 0.500 0.517 0.250
O 8f 0.176 0.941 0.474
O 8f 0.445 0.827 0.085
Mg has 6 O at 1.94–2.06 Å; P has 4 O at 1.50–1.56 Å.

VASP's OSZICAR for Mg2P2O7 at 20 GPa, and the stress from its OUTCAR, to which the script adds a correction for the finite basis (the Pulay stress):
       N       E                     dE             d eps       ncg     rms          rms(c)
DAV:   1    -0.192898575384E+03   -0.19290E+03   -0.43071E+00  5808   0.192E+01    0.248E+00
DAV:   2    -0.192888586672E+03    0.99887E-02   -0.17858E-01  6024   0.469E+00    0.176E+00
DAV:   3    -0.192888421999E+03    0.16467E-03   -0.57474E-02  6544   0.177E+00    0.618E-01
DAV:   4    -0.192886605569E+03    0.18164E-02   -0.72992E-03  6592   0.121E+00    0.222E-01
DAV:   5    -0.192886716546E+03   -0.11098E-03   -0.20726E-03  6112   0.230E-01    0.696E-02
DAV:   6    -0.192886660730E+03    0.55815E-04   -0.53402E-04  6624   0.322E-01    0.418E-02
DAV:   7    -0.192886653051E+03    0.76794E-05   -0.14492E-04  6472   0.108E-01    0.265E-02
DAV:   8    -0.192886642253E+03    0.10797E-04   -0.32818E-05  5648   0.567E-02    0.366E-03
DAV:   9    -0.192886642362E+03   -0.10904E-06   -0.12195E-05  3416   0.154E-02
   1 F= -.19288664E+03 E0= -.19288664E+03  d E =-.185194E-19
  in kB     197.70631   197.13257   196.82120     0.00000     0.00000    -0.15799
  external pressure =      197.22 kB  Pullay stress =        0.00 kB
